# Searches of neighbouring compositions: CsNa5O3

DFT here is VASP in r²SCAN+rVV10. “The potential” is a learned interatomic potential.

Cs2Na12O7, as DFT relaxed it:
P-1; a 3.892, b 3.892, c 25.849, α 89.9, β 89.9, γ 60.0
Cs 2i 0.831 0.829 0.927
Na 2i 0.502 0.503 0.227
Na 2i 0.500 0.501 0.409
Na 2i 0.834 0.835 0.348
Na 2i 0.833 0.833 0.530
Na 2i 0.833 0.831 0.713
Na 2i 0.165 0.163 0.834
O 2i 0.834 0.836 0.257
O 2i 0.167 0.168 0.379
O 1h 0.500 0.500 0.500
O 2i 0.498 0.496 0.865
Cs has 3 O at 2.77 Å; Na has 4 O at 2.35–2.39 Å.

The relaxation of Cs2Na12O7 on the coarser k-mesh, printed by the script:
step   energy/eV  volume/Å³  force/(eV/Å)  pressure/GPa  cycles
   1  -160.96935    342.058        0.1316        -0.527      13
   2  -160.97232    335.262        0.1588         0.229      14
   3  -160.98315    337.341        0.0411         0.104      15
   4  -160.98308    338.983         0.041         0.061      13
   5  -160.98391    339.147        0.0177         0.036      19

VASP's OSZICAR for Cs2Na12O7, on the final 7×7×1 k-mesh:
       N       E                     dE             d eps       ncg     rms          rms(c)
DAV:   1    -0.161070330372E+03   -0.16107E+03   -0.33708E+00  6040   0.152E+01    0.522E+00
DAV:   2    -0.161018208603E+03    0.52122E-01   -0.55410E-01  6424   0.562E+00    0.352E+00
DAV:   3    -0.160998779859E+03    0.19429E-01   -0.11784E-01  7024   0.318E+00    0.492E-01
DAV:   4    -0.160994688313E+03    0.40915E-02   -0.17850E-02  7472   0.115E+00    0.896E-01
DAV:   5    -0.160994978323E+03   -0.29001E-03   -0.31607E-03  6464   0.326E-01    0.101E+00
DAV:   6    -0.160995356745E+03   -0.37842E-03   -0.56627E-03  7696   0.108E+00    0.102E+00
DAV:   7    -0.160994274205E+03    0.10825E-02   -0.11413E-03  7584   0.442E-01    0.128E+00
DAV:   8    -0.160994354051E+03   -0.79846E-04   -0.46957E-04  7832   0.320E-01    0.155E+00
DAV:   9    -0.160995456363E+03   -0.11023E-02   -0.86204E-04  7336   0.499E-01    0.201E+00
DAV:  10    -0.160995913345E+03   -0.45698E-03   -0.45695E-04  7624   0.158E-01    0.219E+00
DAV:  11    -0.160995884987E+03    0.28358E-04   -0.10898E-04  4720   0.730E-02    0.218E+00
DAV:  12    -0.160995648781E+03    0.23621E-03   -0.19116E-05  4448   0.619E-02    0.209E+00
DAV:  13    -0.160994092168E+03    0.15566E-02   -0.11369E-03  7216   0.660E-01    0.121E+00
DAV:  14    -0.160993615747E+03    0.47642E-03   -0.40917E-04  7552   0.357E-01    0.951E-01
DAV:  15    -0.160993335420E+03    0.28033E-03   -0.82374E-05  6248   0.269E-01    0.772E-01
DAV:  16    -0.160992890951E+03    0.44447E-03   -0.79482E-04  7736   0.636E-01    0.227E-01
DAV:  17    -0.160992865347E+03    0.25604E-04   -0.18538E-04  6712   0.189E-01    0.155E-01
DAV:  18    -0.160992840731E+03    0.24616E-04   -0.68629E-05  7304   0.155E-01    0.204E-02
DAV:  19    -0.160992860339E+03   -0.19608E-04   -0.89253E-05  4840   0.857E-02    0.429E-02
DAV:  20    -0.160992857461E+03    0.28780E-05   -0.34035E-06  3152   0.448E-02
   1 F= -.16099286E+03 E0= -.16099286E+03  d E =-.235921E-26

Cs2Na4O3, as DFT relaxed it:
I4/mmm; a 3.887, b 3.887, c 21.578, α 90.0, β 90.0, γ 90.0
Cs 4e 0.000 0.000 0.815
Na 8g 0.000 0.500 0.562
O 2a 0.000 0.000 0.000
O 4e 0.000 0.000 0.624
Cs has 4 O at 3.05 Å; Na has 4 O at 2.36 Å.

The relaxation of Cs2Na4O3 on the coarser k-mesh, printed by the script:
step  energy/eV  volume/Å³  force/(eV/Å)  pressure/GPa  cycles
   1  -94.91705    164.556           0.1        -0.434      12
   2  -94.91763    161.286        0.0806          0.37      13
   3  -94.92176    162.998        0.0156         0.034      21

VASP's OSZICAR for Cs2Na4O3, on the final 6×6×2 k-mesh:
       N       E                     dE             d eps       ncg     rms          rms(c)
DAV:   1    -0.949631664015E+02   -0.94963E+02   -0.16184E+00  2224   0.109E+01    0.300E+00
DAV:   2    -0.949292864037E+02    0.33880E-01   -0.10117E-01  2856   0.336E+00    0.195E+00
DAV:   3    -0.949233618728E+02    0.59245E-02   -0.20711E-02  3024   0.158E+00    0.529E-01
DAV:   4    -0.949222872978E+02    0.10746E-02   -0.24182E-03  3160   0.354E-01    0.300E-01
DAV:   5    -0.949222765833E+02    0.10715E-04   -0.42068E-04  2624   0.212E-01    0.151E-01
DAV:   6    -0.949219398224E+02    0.33676E-03   -0.16945E-04  2984   0.144E-01    0.269E-02
DAV:   7    -0.949219679338E+02   -0.28111E-04   -0.25779E-05  2696   0.390E-02    0.240E-02
DAV:   8    -0.949219447129E+02    0.23221E-04   -0.41932E-06  2216   0.138E-02    0.173E-02
DAV:   9    -0.949219486195E+02   -0.39066E-05   -0.78735E-07  1504   0.815E-03    0.832E-03
DAV:  10    -0.949219432698E+02    0.53496E-05   -0.30309E-07  1512   0.676E-03    0.448E-03
DAV:  11    -0.949219442784E+02   -0.10085E-05   -0.16837E-07  1504   0.397E-03
   1 F= -.94921944E+02 E0= -.94921944E+02  d E =-.219889E-18

Cs3Na5O4, as DFT relaxed it:
P1; a 3.941, b 3.941, c 36.034, α 89.9, β 89.9, γ 60.0
Cs 0.756 0.546 0.973
Cs 0.090 0.886 0.074
Cs 0.755 0.552 0.162
Cs 0.404 0.223 0.261
Cs 0.735 0.552 0.523
Cs 0.089 0.885 0.625
Na 0.070 0.889 0.327
Na 0.736 0.555 0.371
Na 0.402 0.221 0.414
Na 0.068 0.887 0.457
Na 0.756 0.550 0.691
Na 0.423 0.217 0.735
Na 0.090 0.882 0.777
Na 0.756 0.548 0.821
Na 0.422 0.215 0.864
Na 0.089 0.881 0.907
O 0.422 0.214 0.929
O 0.423 0.219 0.118
O 0.737 0.556 0.306
O 0.069 0.888 0.392
O 0.402 0.220 0.479
O 0.423 0.217 0.669
O 0.756 0.549 0.756
O 0.089 0.882 0.843
Cs has 3 O at 2.78 Å; Na has 4 O at 2.34–2.41 Å.

The relaxation of Cs3Na5O4 on the coarser k-mesh, printed by the script:
step   energy/eV  volume/Å³  force/(eV/Å)  pressure/GPa  cycles
   1  -267.93583    486.859        0.1628        -0.172      15
   2  -267.92509    477.185        0.1787         0.405      12
   3  -267.95401    484.624        0.0311         0.056      15

VASP's OSZICAR for Cs3Na5O4, on the final 7×7×1 k-mesh:
       N       E                     dE             d eps       ncg     rms          rms(c)
DAV:   1    -0.268195942856E+03   -0.26820E+03   -0.49436E+00  6864   0.137E+01    0.896E+00
DAV:   2    -0.268015335819E+03    0.18061E+00   -0.83149E-01  7936   0.601E+00    0.466E+00
DAV:   3    -0.267983956155E+03    0.31380E-01   -0.18037E-01  8200   0.289E+00    0.120E+00
DAV:   4    -0.267976034646E+03    0.79215E-02   -0.36383E-02  8160   0.112E+00    0.933E-01
DAV:   5    -0.267975744556E+03    0.29009E-03   -0.11428E-02  8576   0.664E-01    0.423E-01
DAV:   6    -0.267973258789E+03    0.24858E-02   -0.38123E-03  9416   0.577E-01    0.173E-01
DAV:   7    -0.267972793669E+03    0.46512E-03   -0.19962E-03  8232   0.207E-01    0.477E-02
DAV:   8    -0.267972784158E+03    0.95106E-05   -0.38648E-04  7776   0.107E-01    0.299E-02
DAV:   9    -0.267972744341E+03    0.39817E-04   -0.29162E-05  6376   0.106E-01    0.179E-02
DAV:  10    -0.267972701808E+03    0.42533E-04   -0.25135E-05  6520   0.104E-01    0.676E-03
DAV:  11    -0.267972689032E+03    0.12776E-04   -0.49898E-05  6792   0.326E-02    0.689E-03
DAV:  12    -0.267972686913E+03    0.21185E-05   -0.60142E-06  3800   0.180E-02
   1 F= -.26797269E+03 E0= -.26797269E+03  d E =-.154661E-14

Cs4Na2O3, as DFT relaxed it:
Cm; a 6.957, b 4.018, c 16.686, α 90.0, β 98.1, γ 90.0
Cs 2a 0.470 0.500 0.680
Cs 2a 0.343 0.500 0.303
Cs 2a 0.937 0.500 0.083
Cs 2a 0.706 0.000 0.893
Na 2a 0.256 0.000 0.538
Na 2a 0.058 0.500 0.445
O 2a 0.208 0.000 0.397
O 2a 0.105 0.500 0.585
O 2a 0.072 0.000 0.988
Cs has 3 O at 2.79–2.80 Å; Na has 4 O at 2.32–2.45 Å.

The relaxation of Cs4Na2O3 on the coarser k-mesh, printed by the script:
step   energy/eV  volume/Å³  force/(eV/Å)  pressure/GPa  cycles
   1  -140.09431     229.48        0.1457         0.086      12
   2  -140.09185      234.1        0.1458        -0.306      24
   3  -140.10315    230.891        0.0192        -0.011      13

VASP's OSZICAR for Cs4Na2O3, on the final 7×7×2 k-mesh:
       N       E                     dE             d eps       ncg     rms          rms(c)
DAV:   1    -0.140407129631E+03   -0.14041E+03   -0.56374E+00  6648   0.192E+01    0.546E+00
DAV:   2    -0.140171392571E+03    0.23574E+00   -0.25683E+00  7048   0.988E+00    0.267E+00
DAV:   3    -0.140110195737E+03    0.61197E-01   -0.25346E-01  6600   0.322E+00    0.178E+00
DAV:   4    -0.140112528234E+03   -0.23325E-02   -0.81394E-02  6384   0.152E+00    0.249E+00
DAV:   5    -0.140107493570E+03    0.50347E-02   -0.13011E-02  6256   0.785E-01    0.151E+00
DAV:   6    -0.140105594461E+03    0.18991E-02   -0.62452E-03  7032   0.413E-01    0.106E+00
DAV:   7    -0.140105210629E+03    0.38383E-03   -0.12046E-03  6216   0.180E-01    0.393E-01
DAV:   8    -0.140105249438E+03   -0.38809E-04   -0.10380E-03  6776   0.158E-01    0.154E-01
DAV:   9    -0.140105262687E+03   -0.13249E-04   -0.70329E-05  7000   0.510E-02    0.124E-01
DAV:  10    -0.140105211618E+03    0.51069E-04   -0.25886E-05  5416   0.287E-02    0.835E-02
DAV:  11    -0.140105139439E+03    0.72178E-04   -0.17214E-04  6536   0.735E-02    0.158E-02
DAV:  12    -0.140105139768E+03   -0.32906E-06   -0.18243E-05  5896   0.214E-02
   1 F= -.14010514E+03 E0= -.14010514E+03  d E =-.212249E-16

Na6O, as DFT relaxed it:
P63/m; a 6.468, b 6.468, c 23.579, α 90.0, β 90.0, γ 120.0
Na 12i 0.372 0.047 0.631
Na 6h 0.414 0.336 0.750
Na 2b 0.000 0.000 0.500
Na 4f 0.667 0.333 0.489
O 4f 0.667 0.333 0.681
Na has 0 to 2 O at 2.22–4.54 Å.

The relaxation of Na6O on the coarser k-mesh, printed by the script:
step   energy/eV  volume/Å³  force/(eV/Å)  pressure/GPa  cycles
   1  -116.49916    917.078        0.2813        -0.815      14
   2  -116.54641    898.857        0.2868        -0.691      11
   3  -116.73383     870.68        0.0876        -0.273      12
   4  -116.76876    860.016        0.0688         0.009      12
   5  -116.77646    848.739        0.0232         0.082      11
   6   -116.7762    854.266        0.0082         0.011      17

VASP's OSZICAR for Na6O, on the final 6×6×2 k-mesh:
       N       E                     dE             d eps       ncg     rms          rms(c)
DAV:   1    -0.117329071593E+03   -0.11733E+03   -0.69950E+00  4476   0.107E+01    0.339E+00
DAV:   2    -0.116775162924E+03    0.55391E+00   -0.12556E+00  4856   0.642E+00    0.120E+00
DAV:   3    -0.116766384072E+03    0.87789E-02   -0.20615E-01  4904   0.206E+00    0.595E-01
DAV:   4    -0.116756806677E+03    0.95774E-02   -0.39337E-02  5432   0.105E+00    0.153E-01
DAV:   5    -0.116753592598E+03    0.32141E-02   -0.83144E-03  5648   0.331E-01    0.187E-01
DAV:   6    -0.116751700978E+03    0.18916E-02   -0.26728E-03  4656   0.188E-01    0.252E-02
DAV:   7    -0.116749988087E+03    0.17129E-02   -0.20448E-04  3968   0.466E-02    0.167E-02
DAV:   8    -0.116749960899E+03    0.27188E-04   -0.57043E-05  4328   0.381E-02    0.101E-02
DAV:   9    -0.116749954170E+03    0.67288E-05   -0.14894E-05  3276   0.171E-02
   1 F= -.11674995E+03 E0= -.11671670E+03  d E =-.665037E-01

NaO, as DFT relaxed it:
P-62m; a 6.112, b 6.112, c 4.400, α 90.0, β 90.0, γ 120.0
Na 3g 0.700 0.000 0.500
Na 3f 0.366 0.000 0.000
O 4h 0.667 0.333 0.325
O 2e 0.000 0.000 0.827
Na has 6 O at 2.28–2.41 Å; O–O contacts of 1.52–1.54 Å.

The relaxation of NaO on the coarser k-mesh, printed by the script:
step  energy/eV  volume/Å³  force/(eV/Å)  pressure/GPa  cycles
   1  -69.34272    145.278        0.0993        -0.914      11
   2  -69.35349    142.392        0.1028         0.272      11
   3  -69.35434    142.337        0.0053         0.174      10

VASP's OSZICAR for NaO, on the final 5×5×5 k-mesh:
       N       E                     dE             d eps       ncg     rms          rms(c)
DAV:   1    -0.694296119191E+02   -0.69430E+02   -0.28530E+00  2040   0.189E+01    0.204E+00
DAV:   2    -0.693571082869E+02    0.72504E-01   -0.34571E-01  1928   0.749E+00    0.628E-01
DAV:   3    -0.693581957321E+02   -0.10874E-02   -0.78064E-02  2704   0.239E+00    0.277E-01
DAV:   4    -0.693568571280E+02    0.13386E-02   -0.14773E-02  2448   0.105E+00    0.240E-01
DAV:   5    -0.693552787916E+02    0.15783E-02   -0.18726E-03  2560   0.544E-01    0.748E-02
DAV:   6    -0.693550764063E+02    0.20239E-03   -0.38771E-04  2296   0.154E-01    0.126E-02
DAV:   7    -0.693550307786E+02    0.45628E-04   -0.29215E-05  2304   0.450E-02    0.620E-03
DAV:   8    -0.693550489667E+02   -0.18188E-04   -0.20843E-06  1200   0.164E-02    0.838E-04
DAV:   9    -0.693550470428E+02    0.19239E-05   -0.96878E-07  1200   0.829E-03
   1 F= -.69355047E+02 E0= -.69355047E+02  d E =-.677768E-15

CsO, as DFT relaxed it:
Immm; a 4.262, b 6.386, c 7.497, α 90.0, β 90.0, γ 90.0
Cs 4i 0.000 0.000 0.252
O 4g 0.500 0.117 0.500
Cs has 6 O at 2.93–3.09 Å; O–O contacts of 1.50 Å.

The relaxation of CsO on the coarser k-mesh, printed by the script:
step  energy/eV  volume/Å³  force/(eV/Å)  pressure/GPa  cycles
   1  -68.90601    104.838        0.1049        -0.676      10
   2  -68.91142    102.755         0.109        -0.166      10
   3  -68.91412    102.017        0.0064        -0.005      11

VASP's OSZICAR for CsO, on the final 7×5×5 k-mesh:
       N       E                     dE             d eps       ncg     rms          rms(c)
DAV:   1    -0.691977570758E+02   -0.69198E+02   -0.27556E+00  5272   0.175E+01    0.392E+00
DAV:   2    -0.689144781406E+02    0.28328E+00   -0.99479E-01  5304   0.842E+00    0.125E+00
DAV:   3    -0.689144880578E+02   -0.99172E-05   -0.41380E-02  4656   0.161E+00    0.921E-01
DAV:   4    -0.689157421774E+02   -0.12541E-02   -0.14580E-02  5536   0.103E+00    0.447E-01
DAV:   5    -0.689146166313E+02    0.11255E-02   -0.11488E-02  5464   0.952E-01    0.328E-01
DAV:   6    -0.689146059074E+02    0.10724E-04   -0.71173E-04  4416   0.151E-01    0.315E-01
DAV:   7    -0.689141382051E+02    0.46770E-03   -0.11442E-03  5360   0.303E-01    0.351E-02
DAV:   8    -0.689141442284E+02   -0.60233E-05   -0.87994E-05  4560   0.523E-02    0.124E-02
DAV:   9    -0.689141452095E+02   -0.98107E-06   -0.13897E-06  4256   0.929E-03
   1 F= -.68914145E+02 E0= -.68914145E+02  d E =-.323731E-13

Cs5O2, as DFT relaxed it:
C2/c; a 23.885, b 7.720, c 7.427, α 90.0, β 107.2, γ 90.0
Cs 8f 0.935 0.876 0.852
Cs 8f 0.662 0.203 0.178
Cs 4e 0.000 0.454 0.750
O 8f 0.553 0.266 0.018
Cs has 1 to 4 O at 2.58–3.14 Å.

The relaxation of Cs5O2 on the coarser k-mesh, printed by the script:
step   energy/eV  volume/Å³  force/(eV/Å)  pressure/GPa  cycles
   1  -299.41772    663.548        0.1725        -0.276      13
   2  -299.42532    650.353        0.1696        -0.166      14
   3   -299.4585    651.078        0.0653        -0.091      14
   4  -299.46709    652.062        0.0199         0.026      12
   5   -299.4682    653.974        0.0072        -0.005      13

VASP's OSZICAR for Cs5O2, on the final 5×5×3 k-mesh:
       N       E                     dE             d eps       ncg     rms          rms(c)
DAV:   1    -0.300426137699E+03   -0.30043E+03   -0.10357E+01  7044   0.951E+00    0.126E+01
DAV:   2    -0.299534377529E+03    0.89176E+00   -0.85098E+00  7740   0.118E+01    0.443E+00
DAV:   3    -0.299440140362E+03    0.94237E-01   -0.10776E+00  7996   0.437E+00    0.231E+00
DAV:   4    -0.299421663705E+03    0.18477E-01   -0.68452E-02  7128   0.115E+00    0.104E+00
DAV:   5    -0.299419704194E+03    0.19595E-02   -0.26287E-02  9016   0.622E-01    0.725E-01
DAV:   6    -0.299419728132E+03   -0.23938E-04   -0.34985E-03  7320   0.211E-01    0.555E-01
DAV:   7    -0.299419687842E+03    0.40290E-04   -0.11198E-03  8208   0.141E-01    0.483E-01
DAV:   8    -0.299419466627E+03    0.22121E-03   -0.27798E-03  8088   0.180E-01    0.143E-01
DAV:   9    -0.299419422120E+03    0.44507E-04   -0.51377E-04  8336   0.102E-01    0.584E-02
DAV:  10    -0.299419426103E+03   -0.39829E-05   -0.16356E-04  8112   0.402E-02    0.466E-02
DAV:  11    -0.299419423582E+03    0.25208E-05   -0.58507E-05  8184   0.339E-02    0.370E-02
DAV:  12    -0.299419421037E+03    0.25449E-05   -0.17669E-05  5840   0.152E-02
   1 F= -.29941942E+03 E0= -.29941091E+03  d E =-.170292E-01

The lowest states of the two searches for Cs2Na4O3, in the potential:
group   atoms  Å³/atom  meV/atom
I4/mmm      9    18.28       0.0
I4/mmm      9    18.29       0.0
P-1        36    18.83       0.9
C2/m       36    18.75       1.1
Cm         18    19.48       5.0
R-3m        9    19.57       5.0
P-3m1       9    19.50       5.2
P-3m1       9    19.47       5.2
Cmcm       18    20.30      35.3
P-1        18    18.86      35.7
Pmm2       27    18.16      35.9
Cm         27    20.45      38.1

The lowest of them:
I4/mmm; a 3.895, b 3.895, c 21.697, α 90.0, β 90.0, γ 90.0
Cs 4e 0.000 0.000 0.815
Na 8g 0.000 0.500 0.563
O 2a 0.000 0.000 0.000
O 4e 0.000 0.000 0.625
Cs has 4 O at 3.05 Å; Na has 4 O at 2.37 Å.

The lowest states of the two searches for Cs3Na5O4, in the potential:
group  atoms  Å³/atom  meV/atom
P1        24    20.29       0.0
P1        24    20.25       0.1
Cm        24    20.22       0.1
Cm        24    20.25       0.2
Cm        24    20.16      13.1
P1        24    20.22      13.4
P21/m     24    22.13      19.1
P-1       24    21.91      19.7
P2/m      24    21.84      20.5
Pc        24    21.87      23.2
P1        12    21.88      25.3
Cm        12    21.87      25.4

The lowest of them:
P1; a 3.958, b 3.958, c 35.883, α 89.8, β 89.9, γ 60.0
Cs 0.758 0.542 0.975
Cs 0.093 0.887 0.074
Cs 0.758 0.553 0.162
Cs 0.401 0.226 0.260
Cs 0.734 0.552 0.524
Cs 0.088 0.888 0.624
Na 0.067 0.891 0.327
Na 0.734 0.556 0.370
Na 0.401 0.221 0.414
Na 0.067 0.886 0.457
Na 0.756 0.553 0.691
Na 0.423 0.217 0.734
Na 0.090 0.882 0.778
Na 0.757 0.547 0.822
Na 0.424 0.212 0.865
Na 0.091 0.877 0.909
O 0.425 0.210 0.931
O 0.425 0.220 0.118
O 0.734 0.558 0.304
O 0.067 0.888 0.392
O 0.401 0.219 0.480
O 0.422 0.220 0.668
O 0.757 0.550 0.756
O 0.090 0.880 0.843
Cs has 3 O at 2.77–2.78 Å; Na has 4 O at 2.34–2.43 Å.

The lowest states of the two searches for Cs4Na2O3, in the potential:
group  atoms  Å³/atom  meV/atom
R3m        9    25.50       0.0
P-3m1      9    25.38       0.0
P-3m1      9    25.41       0.0
C2         9    25.60       0.0
Cm         9    25.49       0.0
Cm         9    25.60       0.0
P-3m1      9    25.52       0.1
Cm         9    25.48       0.3
Cm         9    25.47       0.3
P1        18    25.54       0.6
P21/c     18    25.80      22.0
P1        27    25.73      22.7

The lowest of them:
Cm; a 6.990, b 4.033, c 16.453, α 90.0, β 98.3, γ 90.0
Cs 2a 0.971 0.000 0.681
Cs 2a 0.842 0.000 0.300
Cs 2a 0.938 0.500 0.083
Cs 2a 0.207 0.500 0.894
Na 2a 0.256 0.000 0.537
Na 2a 0.057 0.500 0.444
O 2a 0.707 0.500 0.394
O 2a 0.106 0.500 0.588
O 2a 0.072 0.000 0.988
Cs has 3 O at 2.78–2.80 Å; Na has 4 O at 2.33–2.47 Å.

The lowest states of the two searches for Cs3NaO2, in the potential:
group  atoms  Å³/atom  meV/atom
Pnma      24    26.11       0.0
Cm        18    27.34       0.7
P-1       24    27.48       4.2
P-1       48    27.57       4.7
P21/m     12    25.01       4.9
P-1       24    27.68       5.1
P21/c     24    27.91       5.9
P1        18    27.32       6.2
P1        18    28.32       7.1
Cm        18    28.33       7.5
Cm        18    29.36      10.4
Cm        18    28.45      10.8

The lowest of them:
Pnma; a 14.340, b 4.000, c 10.928, α 90.0, β 90.0, γ 90.0
Cs 4c 0.201 0.750 0.493
Cs 4c 0.382 0.250 0.692
Cs 4c 0.889 0.250 0.187
Na 4c 0.534 0.250 0.918
O 4c 0.813 0.750 0.320
O 4c 0.548 0.250 0.138
Cs has 3 or 4 O at 2.70–3.30 Å; Na has 4 O at 2.40–2.45 Å.

The lowest states of the two searches for Cs2Na12O7, in the potential:
group  atoms  Å³/atom  meV/atom
P-1       21    16.29       0.0
P-1       21    16.28       0.0
R-3m      21    16.24       0.1
C2/m      21    16.26       0.1
C2/m      21    16.25       0.1
P-1       21    16.25       0.1
P-1       21    16.26       0.1
P-1       21    16.27       0.2
P-1       21    16.30       0.3
P-1       21    16.30       0.3
P1        42    15.72      18.1
P1        42    16.89      18.1

The lowest of them:
P-1; a 3.910, b 3.911, c 25.827, α 90.1, β 90.1, γ 120.0
Cs 2i 0.659 0.826 0.071
Na 2i 0.005 0.505 0.775
Na 2i 0.002 0.502 0.592
Na 2i 0.669 0.837 0.653
Na 2i 0.667 0.834 0.469
Na 2i 0.663 0.829 0.286
Na 2i 0.327 0.161 0.164
O 2i 0.671 0.838 0.745
O 2i 0.336 0.170 0.622
O 1g 0.000 0.500 0.500
O 2i 0.994 0.494 0.133
Cs has 3 O at 2.76 Å; Na has 4 O at 2.37–2.40 Å.

The lowest states of the two searches for Na2O, in the potential:
group  atoms  Å³/atom  meV/atom
Fm-3m      3    13.84       0.0
Fm-3m      3    13.83       0.0
P1        54    13.99      28.1
R3m       24    13.82      28.3
P-3m1     24    13.81      28.3
P1        48    13.96      29.2
P1        48    14.00      31.2
C2/m      18    13.90      37.0
P63mc     18    13.83      37.3
P1        24    13.98      44.6
P1        24    14.03      47.9
P1        24    14.09      48.7

The lowest of them:
Fm-3m; a 5.496, b 5.496, c 5.496, α 90.0, β 90.0, γ 90.0
Na 8c 0.250 0.750 0.750
O 4b 0.500 0.000 0.000
Na has 4 O at 2.38 Å.

The lowest states of the two searches for Cs2O, in the potential:
group  atoms  Å³/atom  meV/atom
R-3m       3    31.68       0.0
R-3m       3    31.69       0.0
R-3m       6    31.83       0.4
R-3m       6    31.85       0.4
R-3m      12    31.80       0.4
P1        12    31.95       0.5
R-3m       9    31.83       0.6
P-3m1     12    31.90       0.6
P-3m1     12    31.86       0.6
P-3m1      3    32.03       0.6
P-3m1      3    32.03       0.6
R-3m      12    31.97       0.7

The lowest of them:
R-3m; a 4.159, b 4.159, c 19.039, α 90.0, β 90.0, γ 120.0
Cs 6c 0.000 0.000 0.755
O 3b 0.667 0.333 0.833
Cs has 3 O at 2.83 Å.
